# A search for the first reaction for S7: SrSn3PbTe9

Its self-consistent runs, the preliminary ones and those for corrections included. Energies and band edges depend on the cutoff and k-points, and different programs and functionals share no zero
| Program | Functional | Cutoff (eV) | Cell | Å³/atom | k-points | Energy (eV) | Pressure (GPa) | Largest force (eV/Å) |
| --- | --- | --- | --- | --- | --- | --- | --- | --- |
| VASP | r2scan+rvv10 (spin) | 500 | Sn3Te4 | 33.362 | 5 | −175.69430 |  | 0.2524 |
| VASP | r2scan+rvv10 | 600 | Sn3Te4 | 31.983 | 8 | −175.70281 | −0.030 | 0.0099 |
| VASP | r2scan+rvv10 | 600 | Sn3Te4 | 31.983 | 30 | −175.67772 | 0.106 | 0.1061 |
| VASP | r2scan+rvv10 (spin) | 500 | Sr1Te1 | 37.792 | 8 | −48.85987 |  | 0.0000 |
| VASP | r2scan+rvv10 | 600 | Sr1Te1 | 37.225 | 8 | −48.86227 | −0.003 | 0.0000 |
| VASP | r2scan+rvv10 | 600 | Sr1Te1 | 37.225 | 20 | −48.87360 | −0.071 | 0.0000 |
| VASP | r2scan+rvv10 (spin) | 500 | Sn1Te5Pb4 | 34.786 | 4 | −377.39932 |  | 0.1101 |
| VASP | r2scan+rvv10 | 600 | Sn1Te5Pb4 | 33.585 | 4 | −377.48116 | −0.010 | 0.0070 |
| VASP | r2scan+rvv10 | 600 | Sn1Te5Pb4 | 33.585 | 14 | −377.29503 | 0.330 | 0.0281 |
| VASP | r2scan+rvv10 (spin) | 500 | Si10O16 | 19.037 | 7 | −242.55733 |  | 0.3786 |
| VASP | r2scan+rvv10 | 600 | Si10O16 | 17.377 | 6 | −242.94639 | 0.182 | 0.3820 |
| VASP | r2scan+rvv10 | 600 | Si10O16 | 17.162 | 7 | −242.96254 | 0.027 | 0.0319 |
| VASP | r2scan+rvv10 | 600 | Si10O16 | 17.162 | 26 | −242.96271 | 0.030 | 0.0313 |
| VASP | r2scan+rvv10 (spin) | 500 | Si12O26 | 24.976 | 4 | −353.94019 |  | 2.5350 |
| VASP | r2scan+rvv10 (spin) | 600 | Si12O26 | 21.093 | 4 | −354.52108 | −0.006 | 0.0084 |
| VASP | r2scan+rvv10 (spin) | 600 | Si12O26 | 21.016 | 4 | −354.52004 | 0.015 | 0.0084 |
| VASP | r2scan+rvv10 | 500 | Si12O26 | 21.016 | 4 | −350.93717 |  | 1.7662 |
| VASP | r2scan+rvv10 (spin) | 500 | Si12O26 | 21.016 | 4 | −354.55428 |  | 0.0157 |
| VASP | r2scan+rvv10 (spin) | 500 | Si12O26 | 21.016 | 4 | −354.54940 |  | 0.0236 |
| VASP | r2scan+rvv10 (spin) | 500 | Si12O26 | 21.016 | 4 | −354.55046 |  | 0.0157 |
| VASP | r2scan+rvv10 (spin) | 500 | Si12O26 | 21.016 | 4 | −354.55152 |  | 0.0158 |
| VASP | r2scan+rvv10 (spin) | 600 | Si12O26 | 21.016 | 13 | −354.52010 | 0.005 | 0.0082 |
| VASP | r2scan+rvv10 (spin) | 500 | Si12O26 | 24.976 | 7 | −353.94163 |  | 2.5230 |
| VASP | r2scan+rvv10 (spin) | 500 | Si12O26 | 24.976 | 7 | −353.94156 |  | 2.5224 |
| VASP | r2scan+rvv10 (spin) | 500 | Si12O26 | 24.976 | 7 | −353.94225 |  | 2.5099 |
| VASP | r2scan+rvv10 (spin) | 500 | Si12O26 | 24.976 | 7 | −353.94192 |  | 2.5092 |
| VASP | r2scan+rvv10 (spin) | 600 | Si12O26 | 21.176 | 4 | −354.51553 | −0.026 | 0.0403 |
| VASP | r2scan+rvv10 (spin) | 600 | Si12O26 | 20.979 | 4 | −354.51483 | 0.034 | 0.0164 |
| VASP | r2scan+rvv10 (spin) | 500 | Si3O6 | 12.652 | 13 | −88.07432 |  | 0.0494 |
| VASP | r2scan+rvv10 | 600 | Si3O6 | 12.206 | 7 | −88.09408 | −0.076 | 0.0245 |
| VASP | r2scan+rvv10 | 600 | Si3O6 | 12.206 | 27 | −88.09413 | −0.070 | 0.0245 |
| VASP | r2scan+rvv10 (spin) | 500 | Si3O6 | 12.651 | 13 | −88.07486 |  | 0.0478 |
| VASP | r2scan+rvv10 | 600 | Si3O6 | 12.202 | 7 | −88.09402 | −0.085 | 0.0252 |
| VASP | r2scan+rvv10 | 600 | Si3O6 | 12.202 | 27 | −88.09409 | −0.089 | 0.0248 |
| VASP | r2scan+rvv10 (spin) | 500 | Si6O12 | 12.727 | 9 | −176.09849 |  | 0.1143 |
| VASP | r2scan+rvv10 | 600 | Si6O12 | 12.127 | 9 | −176.16786 | 0.058 | 0.0093 |
| VASP | r2scan+rvv10 | 600 | Si6O12 | 12.127 | 35 | −176.16774 | 0.033 | 0.0101 |
| VASP | r2scan+rvv10 (spin) | 500 | Si4Pb1O9 | 11.110 | 16 | −181.00914 |  | 0.0951 |
| VASP | r2scan+rvv10 | 600 | Si4Pb1O9 | 11.032 | 10 | −181.02511 | 0.008 | 0.0145 |
| VASP | r2scan+rvv10 | 600 | Si4Pb1O9 | 11.032 | 47 | −181.02499 | 0.012 | 0.0160 |
| VASP | r2scan+rvv10 (spin) | 500 | Si2Sn2Te6 | 33.036 | 7 | −219.35754 |  | 0.0938 |
| VASP | r2scan+rvv10 (spin) | 600 | Si2Sn2Te6 | 31.666 | 7 | −219.40917 | −0.022 | 0.0058 |
| VASP | r2scan+rvv10 | 600 | Si2Sn2Te6 | 31.666 | 24 | −219.37868 | −0.026 | 0.0234 |
| VASP | r2scan+rvv10 (spin) | 500 | Sn7Te10 | 32.587 | 5 | −426.62160 |  | 0.2910 |
| VASP | r2scan+rvv10 | 600 | Sn7Te10 | 31.490 | 5 | −426.76500 | −0.048 | 0.0054 |
| VASP | r2scan+rvv10 | 600 | Sn7Te10 | 31.490 | 14 | −426.65153 | 0.007 | 0.1332 |
| VASP | r2scan+rvv10 | 600 | Sn7Te10 | 31.928 | 14 | −426.73567 | 0.035 | 0.0258 |
| VASP | r2scan+rvv10 (spin) | 500 | Sr6Si6O18 | 14.964 | 6 | −372.47990 |  | 0.1461 |
| VASP | r2scan+rvv10 | 600 | Sr6Si6O18 | 14.727 | 6 | −372.52200 | −0.017 | 0.0050 |
| VASP | r2scan+rvv10 | 600 | Sr6Si6O18 | 14.727 | 20 | −372.52221 | −0.023 | 0.0053 |
| VASP | r2scan+rvv10 (spin) | 500 | Te1Pb1 | 34.995 | 8 | −81.78217 |  | 0.0000 |
| VASP | r2scan+rvv10 | 600 | Te1Pb1 | 34.299 | 8 | −81.78840 | 0.060 | 0.0000 |
| VASP | r2scan+rvv10 | 600 | Te1Pb1 | 34.299 | 20 | −81.79851 | 0.003 | 0.0000 |
| VASP | r2scan+rvv10 (spin) | 500 | Sn4Te5 | 32.768 | 5 | −225.82507 |  | 0.0336 |
| VASP | r2scan+rvv10 | 600 | Sn4Te5 | 31.645 | 7 | −225.88027 | −0.003 | 0.0046 |
| VASP | r2scan+rvv10 | 600 | Sn4Te5 | 31.645 | 27 | −225.80692 | 0.174 | 0.1359 |
| VASP | r2scan+rvv10 (spin) | 500 | Sr4Si8O20 | 10.313 | 8 | −363.10560 |  | 0.1165 |
| VASP | r2scan+rvv10 | 600 | Sr4Si8O20 | 10.133 | 6 | −363.16638 | −0.003 | 0.0043 |
| VASP | r2scan+rvv10 | 600 | Sr4Si8O20 | 10.133 | 21 | −363.17207 | −0.008 | 0.0046 |
